# Local structure and the atoms' vibrations: BaMgZnCd2O5, polymorph S67

The nominal charges in BaMgZnCd2O5 are Ba +2, Mg +2, Zn +2, Cd +2 and O -2.

Local structure and the atoms' vibrations of polymorph S67: near contacts, from the learned potential's harmonic phonons
| Pair | Contacts in the primitive cell | Mean length (Å) | Static variance (Å²) | Thermal σ² at 20 K (Å²) | At 300 K | Range of lengths (Å) | Range of σ² at 300 K |
| --- | --- | --- | --- | --- | --- | --- | --- |
| Mg–O from 1.97 Å | 18 | 1.989 | 0.0002 | 0.0035 | 0.0046 | 1.974 to 2.021 | 0.0043 to 0.0055 |
| Mg–O from 2.23 Å | 12 | 2.229 | 0.0000 | 0.0070 | 0.0149 | 2.228 to 2.231 | 0.0144 to 0.0155 |
| Zn–O from 1.96 Å | 18 | 1.997 | 0.0004 | 0.0031 | 0.0047 | 1.959 to 2.017 | 0.0038 to 0.0052 |
| Zn–O from 2.23 Å | 12 | 2.233 | 0.0000 | 0.0061 | 0.0170 | 2.230 to 2.235 | 0.0151 to 0.0183 |
| Cd–O | 66 | 2.303 | 0.0065 | 0.0039 | 0.0075 | 2.192 to 2.455 | 0.0045 to 0.0122 |
| Ba–O | 46 | 2.794 | 0.0021 | 0.0051 | 0.0134 | 2.585 to 2.824 | 0.0074 to 0.0173 |
| Ba–Zn from 3.15 Å | 5 | 3.195 | 0.0006 | 0.0023 | 0.0070 | 3.151 to 3.221 | 0.0063 to 0.0074 |
| Ba–Zn from 3.48 Å | 4 | 3.477 | 0.0000 | 0.0028 | 0.0103 | 3.477 to 3.477 | 0.0103 to 0.0103 |

The atoms' vibrations in S67, where β is the reduced partition function ratio for a nominal isotope one unit heavier than the element's mean mass
| Element | Kinetic energy at 300 K (meV) | Mean force constant (N/m) | 1000 ln β per mass unit at 300 K | At 600 K |
| --- | --- | --- | --- | --- |
| O | 49.34 | 145 | 24.03 | 6.35 |
| Mg | 47.66 | 184 | 13.57 | 3.58 |
| Zn | 41.89 | 168 | 1.81 | 0.47 |
| Cd | 40.50 | 158 | 0.59 | 0.15 |
| Ba | 39.75 | 108 | 0.27 | 0.07 |

Limits and warnings
The motion is harmonic, so the peaks are symmetric. These values have no error bar of their own.
With the force constants interpolated between the supercell's own wave vectors, S67 has imaginary modes down to 0.56i THz, which are left out of any sum that meets them. At Γ, where nothing is interpolated, the lowest is 0.56i THz. So the structure may distort when cold, and values that hang on the lowest modes are unsure.
In S67 44% of the rms force at 600 K isn't harmonic, so its values at that temperature and above are rough.
No separate long-range electric term is added to the phonons, so the splitting of longitudinal from transverse optical modes is missing at Γ and rough near it.
Neutrons are strongly absorbed by natural Cd, and that absorption is left out.

Wall time and hardware
The phonons, the pair distributions and the neutron spectra together, in the learned potential, for S67 (60 atoms in the cell): 148 s on one H100 and 20 CPU cores, both shared with up to five other calculations.
